# Excerpts of the magnetic runs: MnSnN6O18 (part 1 of 2)

The nominal charges in MnSnN6O18 are Mn +4, Sn +2, N +5 and O -2.

Starting structure, polymorph S2, as r²SCAN+rVV10 relaxed it
atoms  volume (Å³ an atom)
26     12.914

Our DFT code, linear response in r²SCAN+U, polymorph S2, in a first state, with U in = Mn 4.0 eV, cell repeated 1×1×1
Crystal: 26 atoms, lattice volume = 335.772 Å³
Mn (atom 24 and its equivalents): n₀ = 5.1503, χ₀ = -0.0366 eV⁻¹, χ = -0.0326 eV⁻¹, U = 3.349 eV

Our DFT code, linear response in r²SCAN+U, polymorph S2, in the lowest state of the search below, with U in = Mn 3.35 eV, cell repeated 1×1×1
Crystal: 26 atoms, lattice volume = 335.772 Å³
Mn (atom 24 and its equivalents): n₀ = 5.1570, χ₀ = -0.0398 eV⁻¹, χ = -0.0349 eV⁻¹, U = 3.514 eV

U by element, polymorph S2. The U used comes from the state before the last search, as the mean over that element's sites, and the last column is how far it moves when recalculated in that search's lowest state
element  U used (eV)  from             change (eV)
Mn       3.35         linear response  0.16

Occupation-matrix control in r²SCAN+U, polymorph S2, Mn with 3 electrons: 12 of 12 starts converged, and the lowest 10 end within 1 meV an ion of each other
above lowest (eV an ion)  gap (eV)  moments (μB)
0.0000                    3.04      Mn +4.27

Our DFT code, U-ramping in r²SCAN+U, polymorph S2 (some columns)
ramp step   1: up U = 0.0000 eV  F+E_penalty+E_count = -22452.63208448 eV  (n_scf = 20, accepted)
ramp step   2: up U = 0.2500 eV  F+E_penalty+E_count = -22452.59677780 eV  (n_scf = 9, accepted)
ramp step   3: up U = 0.5000 eV  F+E_penalty+E_count = -22452.56227793 eV  (n_scf = 9, accepted)
ramp step   4: up U = 1.0000 eV  F+E_penalty+E_count = -22452.49556477 eV  (n_scf = 10, accepted)
ramp step   5: up U = 1.5000 eV  F+E_penalty+E_count = -22452.43170106 eV  (n_scf = 10, accepted)
ramp step   6: up U = 2.2500 eV  F+E_penalty+E_count = -22452.34079388 eV  (n_scf = 10, accepted)
ramp step   7: up U = 3.0000 eV  F+E_penalty+E_count = -22452.25522463 eV  (n_scf = 10, accepted)
ramp step   8: up U = 3.3500 eV  F+E_penalty+E_count = -22452.21697448 eV  (n_scf = 9, accepted)

The routes to the ground state at that U, polymorph S2. Each is named for its start, which the run is free to leave. The fillings tried have the nominal charge's count of electrons, or one within an electron of it. Where none of them beat the state that the search began with, an element's lowest filling is that state's
route                          E (eV)        gap (eV)  moments (μB)
lowest of all                  -22452.21697  3.041     Mn +4.27
each element's lowest filling  -22452.21697  3.042     Mn +4.27
Our code's search              -22452.21697  3.041     Mn +4.27
U-ramping                      -22452.21697  3.041     Mn +4.27

The state that goes on, after relaxation of the cell and atoms in r²SCAN+U+D4, polymorph S2
state      atoms  volume (Å³ an atom)  space group  E (eV)        gap (eV)  moments (μB)
filling 1  26     13.279               P-1          -22453.49241  3.299     Mn +4.31

The primitive cell to which the supercells and wavevectors below refer, and its spins, polymorph S2
a =   6.8756   0.0252  -0.0200  (Å; length 6.876)
b =   1.3228   7.2826  -0.0308  (Å; length 7.402)
c =   2.1892   2.1612   6.8852  (Å; length 7.541)
element  fractional position   moment (μB)
Mn       0.0002 0.0004 0.4994  +4.31

Collinear spin orders in r²SCAN+U, polymorph S2: the lowest 14 of 20, each against parallel spins in its own supercell (rows of the matrix on the primitive cell)
supercell    spins  above parallel (meV a primitive cell)  gap (eV)
100/011/002  ud     -0.153                                 3.34
101/010/002  ud     -0.144                                 3.34
100/020/001  ud     -0.115                                 3.33
200/010/001  ud     -0.108                                 3.35
100/011/003  uud    -0.103                                 3.29
100/012/003  uud    -0.103                                 3.32
102/011/003  uud    -0.099                                 3.32
101/010/003  uud    -0.099                                 3.29
101/012/003  uud    -0.099                                 3.32
102/010/003  uud    -0.096                                 3.31
100/030/001  uud    -0.077                                 3.29
110/030/001  uud    -0.077                                 3.30
300/010/001  uud    -0.072                                 3.30
100/010/002  ud     -0.045                                 3.30

The order that is called the lowest from here on, polymorph S2
ud in 100/011/002

Heisenberg fit, E = −Σ J s·s′ over pairs of unit spins within 11.0 Å, polymorph S2: 20 orders, rms energy 0.087 meV, rms miss of an order that is left out 0.001 meV
pair   distance (Å)  pairs a cell  J (meV)  error (meV)
Mn–Mn  6.88–6.88     1             0.002    0.000
Mn–Mn  7.40–7.40     1             -0.002   0.000
Mn–Mn  7.54–7.54     1             -0.019   0.000
Mn–Mn  8.61–8.61     1             -0.002   0.000
Mn–Mn  8.65–8.65     1             -0.002   0.000
Mn–Mn  9.14–9.14     1             -0.053   0.000
Mn–Mn  10.52–10.52   1             -0.000   0.000
Mn–Mn  10.98–10.98   1             -0.000   0.000

Our DFT code, HSE06, polymorph S2, the lowest order, run in supercell 100/011/002
Crystal: 52 atoms, lattice volume = 690.495 Å³
Magnetization: 0.0000 μB (167.0000 up, 167.0000 down)
Absolute magnetization: 10.0362 μB (∫|ρ↑−ρ↓|, with the PAW one-centre terms)
E sigma→0 (E₀):  -44811.716320 eV

Our DFT code, HSE06, polymorph S2, a rival (uu in 100/011/002), run in supercell 100/011/002
Crystal: 52 atoms, lattice volume = 690.495 Å³
Magnetization: 10.0000 μB (172.0000 up, 162.0000 down)
Absolute magnetization: 10.0483 μB (∫|ρ↑−ρ↓|, with the PAW one-centre terms)
E sigma→0 (E₀):  -44811.716082 eV

That rival above the lowest order, polymorph S2. It is the closest among the orders that fit one supercell with the lowest, kept their moments before the hybrid and differ from it in the fitted pairs' alignments. The hybrid's difference is rounded to a hundredth of a meV
functional  meV a primitive cell
r²SCAN+U    0.153
HSE06       0.120
other orders that lie below that rival in r²SCAN+U and weren't run in HSE06: 19, the nearest within 0.009 meV of the lowest

No Monte Carlo for polymorph S2, as the fit doesn't determine the couplings: the orders' rms energy is under a tenth of a meV
range of the orders' energies, a spin, over k_B (K): 1.77

The lowest order after its own relaxation in r²SCAN+U+D4, polymorph S2. A supercell has its own k-mesh, so this energy doesn't compare with the primitive cell's
state         atoms  volume (Å³ an atom)  space group  E (eV)        gap (eV)  moments (μB)
lowest order  52     13.279               P-1          -44906.98501  3.337     Mn +4.31,-4.31



Our DFT code, the lowest of the runs with spin–orbit coupling, polymorph S2. Fully relativistic potentials give this energy a zero of its own.
Magnetization: |M| = 0.0000 μB,  M = (+0.0000, +0.0000, +0.0000) μB
E sigma→0 (E₀):  -44880.559301 eV
--- Hubbard shell moments (per corrected site; Tr N in electrons; μ in μ_B) ---
  shell 0 (Mn): Tr N=5.1485  μ_S=(+2.8300, +2.6025, -2.8588)  μ_L=(+0.0001, +0.0001, -0.0002)  μ=(+2.8302, +2.6026, -2.8590)
  shell 1 (Mn): Tr N=5.1485  μ_S=(-2.8300, -2.6025, +2.8588)  μ_L=(-0.0001, -0.0001, +0.0002)  μ=(-2.8302, -2.6026, +2.8590)

Our DFT code, high-frequency dielectric tensor by linear response in HSE06, polymorph S2, and the hybrid's share of exact exchange
  2.333    0.051    0.031
  0.051    2.476    0.009
  0.031    0.009    2.421
3 / trace = 3 / 7.229 = 0.415

On the structure relaxed in r2SCAN+EpsX+D4, polymorph S2 (52 atoms, P-1, 12.9 Å³ an atom). The gaps are between the points of a coarse k-mesh, and so are upper limits
method and order                E (eV)        gap (eV)  net moment (μB)  moments (μB)
r2SCAN+EpsX+D4, lowest order    -44871.04986  7.647     0.0              Mn +4.36,-4.36
r2SCAN+EpsX+D4, parallel spins  -44871.04971  7.536     10.0             Mn +4.36,+4.36
HSE06+D4, lowest order          -44815.99699  4.446     0.0              Mn +4.29,-4.29

The lowest order's own cell after that relaxation, and its moments over 0.3 μB, polymorph S2
a =  -6.8280  -0.0354   0.0103  (Å; length 6.828)
b =  -0.8622   5.0467  -6.8450  (Å; length 8.548)
c =   3.3165  -9.3055  -6.8181  (Å; length 12.003)
element  fractional position   moment (μB)
Mn       0.7498 0.7504 0.7501  +4.36
Mn       0.2497 0.2504 0.2501  -4.36

Starting structure, polymorph F1 (state F1-1), as r²SCAN+rVV10 relaxed it
atoms  volume (Å³ an atom)
26     11.288

Our DFT code, linear response in r²SCAN+U, polymorph F1, in a first state, with U in = Mn 4.0 eV, cell repeated 2×1×1
Crystal: 52 atoms, lattice volume = 586.981 Å³
Mn (atom 24 and its equivalents): n₀ = 5.1524, χ₀ = -0.0434 eV⁻¹, χ = -0.0369 eV⁻¹, U = 4.005 eV

Our DFT code, linear response in r²SCAN+U, polymorph F1, in the lowest state of the search below, with U in = Mn 4.0 eV, cell repeated 2×1×1
Crystal: 52 atoms, lattice volume = 586.981 Å³
Mn (atom 24 and its equivalents): n₀ = 5.1524, χ₀ = -0.0434 eV⁻¹, χ = -0.0369 eV⁻¹, U = 4.005 eV

U by element, polymorph F1. The U used comes from the state before the last search, as the mean over that element's sites, and the last column is how far it moves when recalculated in that search's lowest state
element  U used (eV)  from             change (eV)
Mn       4.0          linear response  0.0

Occupation-matrix control in r²SCAN+U, polymorph F1, Mn with 3 electrons: 12 of 12 starts converged, and the lowest 10 end within 1 meV an ion of each other
above lowest (eV an ion)  gap (eV)  moments (μB)
0.0000                    2.78      Mn +4.27

Our DFT code, U-ramping in r²SCAN+U, polymorph F1 (some columns)
ramp step   1: up U = 0.0000 eV  F+E_penalty+E_count = -22452.45329111 eV  (n_scf = 28, accepted)
ramp step   2: up U = 0.2500 eV  F+E_penalty+E_count = -22452.41208908 eV  (n_scf = 9, accepted)
ramp step   3: up U = 0.5000 eV  F+E_penalty+E_count = -22452.37196059 eV  (n_scf = 9, accepted)
ramp step   4: up U = 1.0000 eV  F+E_penalty+E_count = -22452.29472627 eV  (n_scf = 9, accepted)
ramp step   5: up U = 1.5000 eV  F+E_penalty+E_count = -22452.22122468 eV  (n_scf = 9, accepted)
ramp step   6: up U = 2.2500 eV  F+E_penalty+E_count = -22452.11728959 eV  (n_scf = 10, accepted)
ramp step   7: up U = 3.0000 eV  F+E_penalty+E_count = -22452.02014415 eV  (n_scf = 10, accepted)
ramp step   8: up U = 3.7500 eV  F+E_penalty+E_count = -22451.92904244 eV  (n_scf = 10, accepted)
ramp step   9: up U = 4.0000 eV  F+E_penalty+E_count = -22451.89990787 eV  (n_scf = 8, accepted)

The routes to the ground state at that U, polymorph F1. Each is named for its start, which the run is free to leave. The fillings tried have the nominal charge's count of electrons, or one within an electron of it. Where none of them beat the state that the search began with, an element's lowest filling is that state's
route                          E (eV)        gap (eV)  moments (μB)
lowest of all                  -22451.89991  2.778     Mn +4.27
each element's lowest filling  -22451.89991  2.778     Mn +4.27
Our code's search              -22451.89991  2.778     Mn +4.27
U-ramping                      -22451.89991  2.778     Mn +4.27

The state that goes on, after relaxation of the cell and atoms in r²SCAN+U+D4, polymorph F1
state      atoms  volume (Å³ an atom)  space group  E (eV)        gap (eV)  moments (μB)
filling 1  26     11.672               P3           -22453.35405  2.945     Mn +4.33

The primitive cell to which the supercells and wavevectors below refer, and its spins, polymorph F1
a =  -0.0008   0.0014   5.0948  (Å; length 5.095)
b =   8.2927  -0.0005  -0.0012  (Å; length 8.293)
c =  -4.1468   7.1828   0.0026  (Å; length 8.294)
element  fractional position   moment (μB)
Mn       0.6220 0.0002 0.0002  +4.33

Collinear spin orders in r²SCAN+U, polymorph F1: the lowest 7 of 7, each against parallel spins in its own supercell (rows of the matrix on the primitive cell)
supercell    spins  above parallel (meV a primitive cell)  gap (eV)
200/010/001  ud     -0.016                                 2.95
101/012/003  uud    -0.013                                 2.97
101/010/002  ud     -0.012                                 2.96
300/010/001  uud    -0.010                                 2.95
101/010/003  uud    -0.010                                 2.96
100/010/002  ud     -0.009                                 2.96
100/010/003  uud    -0.006                                 2.96

The order that is called the lowest from here on, polymorph F1
uu in 100/010/002
It lies 0.016 meV a primitive cell above ud in 200/010/001, and is taken because a near-tie goes to the earlier supercell in a fixed list, and to parallel spins.

Heisenberg fit, E = −Σ J s·s′ over pairs of unit spins within 8.9 Å, polymorph F1: 7 orders, rms energy 0.011 meV, rms miss of an order that is left out 0.004 meV
pair   distance (Å)  pairs a cell  J (meV)         error (meV)
Mn–Mn  5.09–5.09     1             -0.007          0.001
Mn–Mn  8.29–8.29     3             not determined

Our DFT code, HSE06, polymorph F1, the lowest order, run in supercell 100/010/002
Crystal: 52 atoms, lattice volume = 606.923 Å³
Magnetization: 10.0000 μB (172.0000 up, 162.0000 down)
Absolute magnetization: 10.1052 μB (∫|ρ↑−ρ↓|, with the PAW one-centre terms)
E sigma→0 (E₀):  -44810.703396 eV

Our DFT code, HSE06, polymorph F1, a rival (ud in 100/010/002), run in supercell 100/010/002
Crystal: 52 atoms, lattice volume = 606.923 Å³
Magnetization: 0.0000 μB (167.0000 up, 167.0000 down)
Absolute magnetization: 10.1029 μB (∫|ρ↑−ρ↓|, with the PAW one-centre terms)
E sigma→0 (E₀):  -44810.703444 eV

That rival above the lowest order, polymorph F1. It is the closest among the orders that fit one supercell with the lowest, kept their moments before the hybrid and differ from it in the fitted pairs' alignments. The hybrid's difference is rounded to a hundredth of a meV
functional  meV a primitive cell
r²SCAN+U    -0.009
HSE06       -0.020
other orders that lie below that rival in r²SCAN+U and weren't run in HSE06: 5, the nearest within 0.010 meV of the lowest

No Monte Carlo for polymorph F1, as the fit doesn't determine the couplings: the orders' rms energy is under a tenth of a meV
range of the orders' energies, a spin, over k_B (K): 0.18

The lowest order after its own relaxation in r²SCAN+U+D4, polymorph F1. A supercell has its own k-mesh, so this energy doesn't compare with the primitive cell's
state         atoms  volume (Å³ an atom)  space group  E (eV)       gap (eV)  moments (μB)
lowest order  52     11.672               P3           -44906.7072  2.945     Mn +4.33,+4.33



Our DFT code, the lowest of the runs with spin–orbit coupling, polymorph F1. Fully relativistic potentials give this energy a zero of its own.
Magnetization: |M| = 9.9968 μB,  M = (+0.0120, -0.0150, +9.9967) μB
E sigma→0 (E₀):  -44879.978505 eV
--- Hubbard shell moments (per corrected site; Tr N in electrons; μ in μ_B) ---
  shell 0 (Mn): Tr N=5.1433  μ_S=(+0.0057, -0.0072, +4.7835)  μ_L=(+0.0000, +0.0000, +0.0001)  μ=(+0.0057, -0.0072, +4.7836)
  shell 1 (Mn): Tr N=5.1433  μ_S=(+0.0057, -0.0072, +4.7835)  μ_L=(+0.0000, +0.0000, +0.0001)  μ=(+0.0057, -0.0072, +4.7836)

Our DFT code, high-frequency dielectric tensor by linear response in HSE06, polymorph F1, and the hybrid's share of exact exchange
  2.938   -0.000    0.000
 -0.000    2.938    0.001
  0.000    0.001    2.042
3 / trace = 3 / 7.918 = 0.379

On the structure relaxed in r2SCAN+EpsX+D4, polymorph F1 (52 atoms, P3, 11.38 Å³ an atom). The gaps are between the points of a coarse k-mesh, and so are upper limits
method and order              E (eV)        gap (eV)  net moment (μB)  moments (μB)
r2SCAN+EpsX+D4, lowest order  -44873.73787  6.614     10.0             Mn +4.35,+4.35
HSE06+D4, lowest order        -44815.77872  3.899     10.0             Mn +4.28,+4.28

The lowest order's own cell after that relaxation, and its moments over 0.3 μB, polymorph F1
a =  -0.0003   0.0001   5.0684  (Å; length 5.068)
b =   8.2097   0.0001  -0.0004  (Å; length 8.210)
c =   0.0001  14.2212   0.0003  (Å; length 14.221)
element  fractional position   moment (μB)
Mn       0.6208 0.5001 0.5001  +4.35
Mn       0.6208 0.0001 0.0001  +4.35

Starting structure, polymorph F2 (state F2-2), as r²SCAN+rVV10 relaxed it
atoms  volume (Å³ an atom)
52     12.962

Our DFT code, linear response in r²SCAN+U, polymorph F2, in a first state, with U in = Mn 4.0 eV, cell repeated 1×1×1
Crystal: 52 atoms, lattice volume = 674.006 Å³
Mn (atom 48 and its equivalents): n₀ = 5.1473, χ₀ = -0.0403 eV⁻¹, χ = -0.0350 eV⁻¹, U = 3.791 eV
Mn (atom 49 and its equivalents): n₀ = 5.1491, χ₀ = -0.0402 eV⁻¹, χ = -0.0349 eV⁻¹, U = 3.797 eV

Our DFT code, linear response in r²SCAN+U, polymorph F2, in the lowest state of the search below, with U in = Mn 3.79 eV, cell repeated 1×1×1
Crystal: 52 atoms, lattice volume = 674.006 Å³
Mn (atom 48 and its equivalents): n₀ = 5.1493, χ₀ = -0.0415 eV⁻¹, χ = -0.0358 eV⁻¹, U = 3.846 eV
Mn (atom 49 and its equivalents): n₀ = 5.1510, χ₀ = -0.0414 eV⁻¹, χ = -0.0357 eV⁻¹, U = 3.853 eV

U by element, polymorph F2. The U used comes from the state before the last search, as the mean over that element's sites, and the last column is how far it moves when recalculated in that search's lowest state
element  U used (eV)  from             change (eV)
Mn       3.79         linear response  0.06

Occupation-matrix control in r²SCAN+U, polymorph F2, Mn with 3 electrons: 12 of 12 starts converged, and the lowest 10 end within 1 meV an ion of each other
above lowest (eV an ion)  gap (eV)  moments (μB)
0.0000                    3.37      Mn +4.27,+4.27

Our DFT code, U-ramping in r²SCAN+U, polymorph F2 (some columns)
ramp step   1: up U = 0.0000 eV  F+E_penalty+E_count = -44905.24315996 eV  (n_scf = 20, accepted)
ramp step   2: up U = 0.2500 eV  F+E_penalty+E_count = -44905.16594516 eV  (n_scf = 9, accepted)
ramp step   3: up U = 0.5000 eV  F+E_penalty+E_count = -44905.09063687 eV  (n_scf = 9, accepted)
ramp step   4: up U = 1.0000 eV  F+E_penalty+E_count = -44904.94540972 eV  (n_scf = 10, accepted)
ramp step   5: up U = 1.5000 eV  F+E_penalty+E_count = -44904.80687058 eV  (n_scf = 10, accepted)
ramp step   6: up U = 2.2500 eV  F+E_penalty+E_count = -44904.61045528 eV  (n_scf = 11, accepted)
ramp step   7: up U = 3.0000 eV  F+E_penalty+E_count = -44904.42637138 eV  (n_scf = 11, accepted)
ramp step   8: up U = 3.7500 eV  F+E_penalty+E_count = -44904.25334360 eV  (n_scf = 11, accepted)
ramp step   9: up U = 3.7900 eV  F+E_penalty+E_count = -44904.24440459 eV  (n_scf = 7, accepted)

The routes to the ground state at that U, polymorph F2. Each is named for its start, which the run is free to leave. The fillings tried have the nominal charge's count of electrons, or one within an electron of it. Where none of them beat the state that the search began with, an element's lowest filling is that state's
route                          E (eV)       gap (eV)  moments (μB)
lowest of all                  -44904.2444  3.367     Mn +4.27,+4.27
each element's lowest filling  -44904.2444  3.368     Mn +4.27,+4.27
Our code's search              -44904.2444  3.367     Mn +4.27,+4.27
U-ramping                      -44904.2444  3.367     Mn +4.27,+4.27

The state that goes on, after relaxation of the cell and atoms in r²SCAN+U+D4, polymorph F2
state      atoms  volume (Å³ an atom)  space group  E (eV)        gap (eV)  moments (μB)
filling 1  52     13.28                P1           -44906.79682  3.535     Mn +4.33,+4.32

The primitive cell to which the supercells and wavevectors below refer, and its spins, polymorph F2
a =   6.8163  -0.0078   0.0253  (Å; length 6.816)
b =   0.8224   8.6484  -0.0017  (Å; length 8.687)
c =   3.0376   0.1520  11.7246  (Å; length 12.113)
element  fractional position   moment (μB)
Mn       0.7396 0.7425 0.7531  +4.33
Mn       0.2594 0.2596 0.2590  +4.32

Collinear spin orders in r²SCAN+U, polymorph F2: the lowest 14 of 19, each against parallel spins in its own supercell (rows of the matrix on the primitive cell)
supercell    spins  above parallel (meV a primitive cell)  gap (eV)
100/020/001  uddu   -0.111                                 3.58
100/010/001  ud     -0.110                                 3.58
110/020/001  uddu   -0.091                                 3.55
100/011/002  uudd   -0.088                                 3.59
100/020/001  uudd   -0.066                                 3.57
101/010/002  uudd   -0.063                                 3.60
100/010/002  uudd   -0.063                                 3.59
100/011/002  uuud   -0.061                                 3.57
100/010/002  uuud   -0.057                                 3.58
200/010/001  uddu   -0.056                                 3.58
100/010/002  uddu   -0.053                                 3.59
101/011/002  uuud   -0.048                                 3.56
101/011/002  uudd   -0.048                                 3.59
100/011/002  uddu   -0.046                                 3.60

The order that is called the lowest from here on, polymorph F2
ud in 100/010/001
It lies 0.001 meV a primitive cell above uddu in 100/020/001, and is taken because a near-tie goes to the earlier supercell in a fixed list, and to parallel spins.

Heisenberg fit, E = −Σ J s·s′ over pairs of unit spins within 10.91 Å, polymorph F2: 19 orders, rms energy 0.063 meV, rms miss of an order that is left out 0.017 meV
pair   distance (Å)  pairs a cell  J (meV)  error (meV)
Mn–Mn  6.82–6.82     2             0.006    0.001
Mn–Mn  7.36–7.36     1             -0.002   0.002
Mn–Mn  7.51–7.51     1             -0.025   0.002
Mn–Mn  7.58–7.58     1             -0.003   0.002
Mn–Mn  7.67–7.67     1             -0.013   0.002
Mn–Mn  8.48–8.48     1             -0.001   0.002
Mn–Mn  8.61–8.61     1             -0.001   0.002
Mn–Mn  8.69–8.69     2             -0.004   0.001
Mn–Mn  8.86–8.86     1             -0.009   0.002
Mn–Mn  9.29–9.29     1             -0.002   0.002
Mn–Mn  10.53–10.53   2             -0.002   0.001

Our DFT code, HSE06, polymorph F2, the lowest order, run in supercell 100/011/002
Crystal: 104 atoms, lattice volume = 1381.161 Å³
Magnetization: 0.0000 μB (334.0000 up, 334.0000 down)
Absolute magnetization: 20.1240 μB (∫|ρ↑−ρ↓|, with the PAW one-centre terms)
E sigma→0 (E₀):  -89623.242845 eV

Our DFT code, HSE06, polymorph F2, a rival (uudd in 100/011/002), run in supercell 100/011/002
Crystal: 104 atoms, lattice volume = 1381.161 Å³
Magnetization: 0.0000 μB (334.0000 up, 334.0000 down)
Absolute magnetization: 20.1304 μB (∫|ρ↑−ρ↓|, with the PAW one-centre terms)
E sigma→0 (E₀):  -89623.242726 eV

That rival above the lowest order, polymorph F2. It is the closest among the orders that fit one supercell with the lowest, kept their moments before the hybrid and differ from it in the fitted pairs' alignments. The hybrid's difference is rounded to a hundredth of a meV
functional  meV a primitive cell
r²SCAN+U    0.022
HSE06       0.060
other orders that lie below that rival in r²SCAN+U and weren't run in HSE06: 2, the nearest within 0.001 meV of the lowest

No Monte Carlo for polymorph F2, as the fit doesn't determine the couplings: the orders' rms energy is under a tenth of a meV
range of the orders' energies, a spin, over k_B (K): 0.662

The lowest order after its own relaxation in r²SCAN+U+D4, polymorph F2
state         atoms  volume (Å³ an atom)  space group  E (eV)        gap (eV)  moments (μB)
lowest order  52     13.28                P1           -44906.79674  3.581     Mn +4.33,-4.32



Our DFT code, the lowest of the runs with spin–orbit coupling, polymorph F2. Fully relativistic potentials give this energy a zero of its own.
Magnetization: |M| = 0.0000 μB,  M = (-0.0000, -0.0000, -0.0000) μB
E sigma→0 (E₀):  -44880.367645 eV
--- Hubbard shell moments (per corrected site; Tr N in electrons; μ in μ_B) ---
  shell 0 (Mn): Tr N=5.1410  μ_S=(-2.5443, +3.6893, +1.6881)  μ_L=(-0.0002, +0.0001, +0.0001)  μ=(-2.5445, +3.6894, +1.6881)
  shell 1 (Mn): Tr N=5.1432  μ_S=(+2.5454, -3.6909, -1.6888)  μ_L=(+0.0002, -0.0002, -0.0002)  μ=(+2.5456, -3.6911, -1.6890)

Our DFT code, high-frequency dielectric tensor by linear response in HSE06, polymorph F2, and the hybrid's share of exact exchange
  2.353    0.014   -0.038
  0.014    2.459    0.000
 -0.038    0.000    2.463
3 / trace = 3 / 7.275 = 0.412
Our DFT code warned that the k-mesh looks too coarse for this response.

On the structure relaxed in r2SCAN+EpsX+D4, polymorph F2 (52 atoms, P1, 12.976 Å³ an atom). The gaps are between the points of a coarse k-mesh, and so are upper limits
method and order                E (eV)        gap (eV)  net moment (μB)  moments (μB)
r2SCAN+EpsX+D4, lowest order    -44871.14141  7.781     0.0              Mn +4.36,-4.35
r2SCAN+EpsX+D4, parallel spins  -44871.14134  7.721     10.0             Mn +4.36,+4.35
HSE06+D4, lowest order          -44815.92284  4.604     0.0              Mn +4.29,-4.28

The lowest order's own cell after that relaxation, and its moments over 0.3 μB, polymorph F2
a =   6.7817  -0.0115  -0.0053  (Å; length 6.782)
b =   0.8135   8.5511  -0.0282  (Å; length 8.590)
c =   2.9698   0.1177  11.6308  (Å; length 12.004)
element  fractional position   moment (μB)
Mn       0.7375 0.7412 0.7526  +4.36
Mn       0.2594 0.2599 0.2593  -4.35

Starting structure, polymorph S10, as r²SCAN+rVV10 relaxed it
atoms  volume (Å³ an atom)
26     12.417

Our DFT code, linear response in r²SCAN+U, polymorph S10, in a first state, with U in = Mn 4.0 eV, cell repeated 1×1×1
Crystal: 26 atoms, lattice volume = 322.854 Å³
Mn (atom 24 and its equivalents): n₀ = 5.1473, χ₀ = -0.0368 eV⁻¹, χ = -0.0327 eV⁻¹, U = 3.385 eV

Our DFT code, linear response in r²SCAN+U, polymorph S10, in the lowest state of the search below, with U in = Mn 3.38 eV, cell repeated 1×1×1
Crystal: 26 atoms, lattice volume = 322.854 Å³
Mn (atom 24 and its equivalents): n₀ = 5.1535, χ₀ = -0.0399 eV⁻¹, χ = -0.0350 eV⁻¹, U = 3.543 eV

U by element, polymorph S10. The U used comes from the state before the last search, as the mean over that element's sites, and the last column is how far it moves when recalculated in that search's lowest state
element  U used (eV)  from             change (eV)
Mn       3.38         linear response  0.16

Occupation-matrix control in r²SCAN+U, polymorph S10, Mn with 3 electrons: 12 of 12 starts converged, and the lowest 10 end within 1 meV an ion of each other
above lowest (eV an ion)  gap (eV)  moments (μB)
0.0000                    3.00      Mn +4.29

Our DFT code, U-ramping in r²SCAN+U, polymorph S10 (some columns)
ramp step   1: up U = 0.0000 eV  F+E_penalty+E_count = -22452.48217041 eV  (n_scf = 20, accepted)
ramp step   2: up U = 0.2500 eV  F+E_penalty+E_count = -22452.44677926 eV  (n_scf = 9, accepted)
ramp step   3: up U = 0.5000 eV  F+E_penalty+E_count = -22452.41220975 eV  (n_scf = 9, accepted)
ramp step   4: up U = 1.0000 eV  F+E_penalty+E_count = -22452.34539918 eV  (n_scf = 9, accepted)
ramp step   5: up U = 1.5000 eV  F+E_penalty+E_count = -22452.28148923 eV  (n_scf = 9, accepted)
ramp step   6: up U = 2.2500 eV  F+E_penalty+E_count = -22452.19059652 eV  (n_scf = 10, accepted)
ramp step   7: up U = 3.0000 eV  F+E_penalty+E_count = -22452.10512672 eV  (n_scf = 10, accepted)
ramp step   8: up U = 3.3800 eV  F+E_penalty+E_count = -22452.06372314 eV  (n_scf = 9, accepted)

The routes to the ground state at that U, polymorph S10. Each is named for its start, which the run is free to leave. The fillings tried have the nominal charge's count of electrons, or one within an electron of it. Where none of them beat the state that the search began with, an element's lowest filling is that state's
route                          E (eV)        gap (eV)  moments (μB)
lowest of all                  -22452.06372  2.995     Mn +4.29
each element's lowest filling  -22452.06372  2.996     Mn +4.29
Our code's search              -22452.06372  2.995     Mn +4.29
U-ramping                      -22452.06372  2.996     Mn +4.29

The state that goes on, after relaxation of the cell and atoms in r²SCAN+U+D4, polymorph S10
state      atoms  volume (Å³ an atom)  space group  E (eV)        gap (eV)  moments (μB)
filling 1  26     12.75                P-1          -22453.38643  3.144     Mn +4.33

The primitive cell to which the supercells and wavevectors below refer, and its spins, polymorph S10
a =   6.9961   0.0149  -0.0103  (Å; length 6.996)
b =   2.9064   6.6135  -0.0071  (Å; length 7.224)
c =   3.1926  -1.0265   7.1670  (Å; length 7.913)
element  fractional position   moment (μB)
Mn       0.0006 0.0002 0.4993  +4.33

Collinear spin orders in r²SCAN+U, polymorph S10: the lowest 14 of 20, each against parallel spins in its own supercell (rows of the matrix on the primitive cell)
supercell    spins  above parallel (meV a primitive cell)  gap (eV)
101/011/002  ud     -0.027                                 3.23
200/010/001  ud     -0.021                                 3.18
101/010/002  ud     -0.020                                 3.24
101/011/003  uud    -0.020                                 3.20
102/011/003  uud    -0.018                                 3.20
102/012/003  uud    -0.018                                 3.20
110/020/001  ud     -0.017                                 3.20
101/010/003  uud    -0.017                                 3.19
300/010/001  uud    -0.016                                 3.16
100/010/002  ud     -0.015                                 3.23
110/030/001  uud    -0.014                                 3.17
102/010/003  uud    -0.013                                 3.19
101/012/003  uud    -0.013                                 3.19
120/030/001  uud    -0.011                                 3.18

The order that is called the lowest from here on, polymorph S10
ud in 100/010/002
It lies 0.011 meV a primitive cell above ud in 101/011/002, and is taken because a near-tie goes to the earlier supercell in a fixed list, and to parallel spins.

Heisenberg fit, E = −Σ J s·s′ over pairs of unit spins within 11.19 Å, polymorph S10: 20 orders, rms energy 0.015 meV, rms miss of an order that is left out 0.001 meV
pair   distance (Å)  pairs a cell  J (meV)  error (meV)
Mn–Mn  7.00–7.00     1             -0.007   0.000
Mn–Mn  7.22–7.22     1             0.000    0.000
Mn–Mn  7.76–7.76     1             0.001    0.000
Mn–Mn  7.91–7.91     1             -0.002   0.000
Mn–Mn  8.19–8.19     1             -0.000   0.000
Mn–Mn  9.12–9.13     1             -0.004   0.000
Mn–Mn  10.48–10.48   1             -0.001   0.000
Mn–Mn  10.94–10.94   1             -0.001   0.000

Our DFT code, HSE06, polymorph S10, the lowest order, run in supercell 100/010/002
Crystal: 52 atoms, lattice volume = 662.989 Å³
Magnetization: 0.0000 μB (167.0000 up, 167.0000 down)
Absolute magnetization: 10.0474 μB (∫|ρ↑−ρ↓|, with the PAW one-centre terms)
E sigma→0 (E₀):  -44811.323769 eV

Our DFT code, HSE06, polymorph S10, a rival (uu in 100/010/002), run in supercell 100/010/002
Crystal: 52 atoms, lattice volume = 662.989 Å³
Magnetization: 10.0000 μB (172.0000 up, 162.0000 down)
Absolute magnetization: 10.0540 μB (∫|ρ↑−ρ↓|, with the PAW one-centre terms)
E sigma→0 (E₀):  -44811.323764 eV

That rival above the lowest order, polymorph S10. It is the closest among the orders that fit one supercell with the lowest, kept their moments before the hybrid and differ from it in the fitted pairs' alignments. The hybrid's difference is rounded to a hundredth of a meV
functional  meV a primitive cell
r²SCAN+U    0.015
HSE06       0.000
other orders that lie below that rival in r²SCAN+U and weren't run in HSE06: 19, the nearest within 0.001 meV of the lowest

No Monte Carlo for polymorph S10, as the fit doesn't determine the couplings: the orders' rms energy is under a tenth of a meV
range of the orders' energies, a spin, over k_B (K): 0.309

The lowest order after its own relaxation in r²SCAN+U+D4, polymorph S10. A supercell has its own k-mesh, so this energy doesn't compare with the primitive cell's
state         atoms  volume (Å³ an atom)  space group  E (eV)        gap (eV)  moments (μB)
lowest order  52     12.75                P-1          -44906.77347  3.237     Mn +4.33,-4.33



Our DFT code, the lowest of the runs with spin–orbit coupling, polymorph S10. Fully relativistic potentials give this energy a zero of its own.
Magnetization: |M| = 0.0000 μB,  M = (-0.0000, -0.0000, +0.0000) μB
E sigma→0 (E₀):  -44880.246981 eV
--- Hubbard shell moments (per corrected site; Tr N in electrons; μ in μ_B) ---
  shell 0 (Mn): Tr N=5.1459  μ_S=(+2.1540, +3.9954, -1.5358)  μ_L=(+0.0000, +0.0002, -0.0001)  μ=(+2.1540, +3.9956, -1.5359)
  shell 1 (Mn): Tr N=5.1459  μ_S=(-2.1540, -3.9954, +1.5358)  μ_L=(-0.0000, -0.0002, +0.0001)  μ=(-2.1540, -3.9956, +1.5359)

Our DFT code, high-frequency dielectric tensor by linear response in HSE06, polymorph S10, and the hybrid's share of exact exchange
  2.558    0.069   -0.078
  0.069    2.323   -0.032
 -0.078   -0.032    2.581
3 / trace = 3 / 7.461 = 0.402

On the structure relaxed in r2SCAN+EpsX+D4, polymorph S10 (52 atoms, P-1, 12.463 Å³ an atom). The gaps are between the points of a coarse k-mesh, and so are upper limits
method and order                E (eV)        gap (eV)  net moment (μB)  moments (μB)
r2SCAN+EpsX+D4, lowest order    -44871.90333  7.317     0.0              Mn +4.37,-4.37
r2SCAN+EpsX+D4, parallel spins  -44871.90334  7.24      10.0             Mn +4.37,+4.37
HSE06+D4, lowest order          -44815.82698  4.302     0.0              Mn +4.30,-4.30

The lowest order's own cell after that relaxation, and its moments over 0.3 μB, polymorph S10
a =   6.9717   0.0411  -0.0260  (Å; length 6.972)
b =   2.9213   6.5102  -0.0273  (Å; length 7.136)
c =  -0.6488  -2.0640  14.3239  (Å; length 14.486)
element  fractional position   moment (μB)
Mn       0.2500 0.0001 0.2498  +4.37
Mn       0.7500 0.0001 0.7498  -4.37

Starting structure, polymorph S44, as r²SCAN+rVV10 relaxed it
atoms  volume (Å³ an atom)
26     12.800

Our DFT code, linear response in r²SCAN+U, polymorph S44, in a first state, with U in = Mn 4.0 eV, cell repeated 1×1×1
Crystal: 26 atoms, lattice volume = 332.805 Å³
Mn (atom 24 and its equivalents): n₀ = 5.1582, χ₀ = -0.0377 eV⁻¹, χ = -0.0338 eV⁻¹, U = 3.078 eV

Our DFT code, linear response in r²SCAN+U, polymorph S44, in the lowest state of the search below, with U in = Mn 3.08 eV, cell repeated 1×1×1
Crystal: 26 atoms, lattice volume = 332.805 Å³
Mn (atom 24 and its equivalents): n₀ = 5.1695, χ₀ = -0.0425 eV⁻¹, χ = -0.0373 eV⁻¹, U = 3.282 eV

U by element, polymorph S44. The U used comes from the state before the last search, as the mean over that element's sites, and the last column is how far it moves when recalculated in that search's lowest state
element  U used (eV)  from             change (eV)
Mn       3.08         linear response  0.2
